# A search for the voltage window for F1-1: Cs8Na8LiGaCuAgCl20

Its self-consistent runs, the preliminary ones and those for corrections included. Energies and band edges depend on the cutoff and k-points, and different programs and functionals share no zero
| Program | Functional | Cutoff (eV) | Cell | Å³/atom | k-points | Energy (eV) | Pressure (GPa) | Largest force (eV/Å) |
| --- | --- | --- | --- | --- | --- | --- | --- | --- |
| VASP | r2scan+rvv10 (spin) | 500 | Cs1Cl1 | 35.569 | 10 | −36.63192 |  | 0.0000 |
| VASP | r2scan+rvv10 | 600 | Cs1Cl1 | 34.076 | 8 | −36.64031 | 0.041 | 0.0000 |
| VASP | r2scan+rvv10 | 600 | Cs1Cl1 | 34.076 | 20 | −36.64027 | 0.075 | 0.0000 |
| VASP | r2scan+rvv10 (spin) | 500 | Na1Cl1 | 21.943 | 10 | −13.30872 |  | 0.0000 |
| VASP | r2scan+rvv10 | 600 | Na1Cl1 | 21.407 | 8 | −13.31157 | 0.001 | 0.0000 |
| VASP | r2scan+rvv10 | 600 | Na1Cl1 | 21.407 | 22 | −13.31332 | 0.087 | 0.0000 |
| VASP | r2scan+rvv10 (spin) | 500 | Cs4Ga4Cl16 | 33.200 | 5 | −284.42025 |  | 0.0176 |
| VASP | r2scan+rvv10 | 600 | Cs4Ga4Cl16 | 31.429 | 5 | −284.55885 | −0.006 | 0.0073 |
| VASP | r2scan+rvv10 | 600 | Cs4Ga4Cl16 | 31.429 | 12 | −284.55941 | 0.045 | 0.0069 |
| VASP | r2scan+rvv10 (spin) | 500 | Cs3Li2Cl5 | 29.468 | 11 | −137.96952 |  | 0.0255 |
| VASP | r2scan+rvv10 | 600 | Cs3Li2Cl5 | 28.452 | 7 | −138.00820 | 0.024 | 0.0120 |
| VASP | r2scan+rvv10 | 600 | Cs3Li2Cl5 | 28.452 | 31 | −138.00931 | 0.047 | 0.0098 |
| VASP | r2scan+rvv10 (spin) | 500 | Cu4Ga4 | 14.152 | 18 | −87.12125 |  | 0.0882 |
| VASP | r2scan+rvv10 | 600 | Cu4Ga4 | 13.973 | 26 | −87.11337 | 0.062 | 0.0152 |
| VASP | r2scan+rvv10 (spin) | 500 | Cu4Ga4 | 13.973 | 70 | −87.10905 |  | 0.0281 |
| VASP | r2scan+rvv10 | 500 | Cu4Ga4 | 13.973 | 70 | −87.10905 |  | 0.0279 |
| VASP | r2scan+rvv10 | 600 | Cu4Ga4 | 13.973 | 119 | −87.08307 | −0.004 | 0.0324 |
| VASP | r2scan+rvv10 (spin) | 500 | Ga16Cu36 | 12.451 | 4 | −562.01074 |  | 0.1240 |
| VASP | r2scan+rvv10 | 600 | Ga16Cu36 | 12.302 | 4 | −561.84509 | −0.013 | 0.0128 |
| VASP | r2scan+rvv10 (spin) | 500 | Ga16Cu36 | 12.302 | 8 | −562.27082 |  | 0.0389 |
| VASP | r2scan+rvv10 | 500 | Ga16Cu36 | 12.302 | 8 | −562.27100 |  | 0.0360 |
| VASP | r2scan+rvv10 | 600 | Ga16Cu36 | 12.302 | 10 | −561.97338 | −0.157 | 0.0235 |
| VASP | r2scan+rvv10 (spin) | 500 | Ga2Cl6Cs2 | 33.642 | 10 | −126.70501 |  | 0.1288 |
| VASP | r2scan+rvv10 | 600 | Ga2Cl6Cs2 | 31.263 | 7 | −126.79863 | −0.034 | 0.0138 |
| VASP | r2scan+rvv10 | 600 | Ga2Cl6Cs2 | 31.263 | 31 | −126.79896 | 0.005 | 0.0137 |
| VASP | r2scan+rvv10 (spin) | 500 | Ga6Ag21 | 16.911 | 6 | −459.94248 |  | 0.0757 |
| VASP | r2scan+rvv10 | 600 | Ga6Ag21 | 16.648 | 6 | −460.42476 | 0.036 | 0.0119 |
| VASP | r2scan+rvv10 (spin) | 500 | Ga6Ag21 | 16.648 | 12 | −460.03526 |  | 0.1582 |
| VASP | r2scan+rvv10 | 500 | Ga6Ag21 | 16.648 | 12 | −460.03519 |  | 0.1587 |
| VASP | r2scan+rvv10 | 600 | Ga6Ag21 | 16.648 | 18 | −460.51434 | 0.119 | 0.1129 |
| VASP | r2scan+rvv10 | 600 | Ga6Ag21 | 16.653 | 18 | −460.55725 | 0.038 | 0.0118 |
| VASP | r2scan+rvv10 (spin) | 500 | Cs4Li4Cl8 | 29.971 | 6 | −202.62804 |  | 0.0384 |
| VASP | r2scan+rvv10 | 600 | Cs4Li4Cl8 | 28.847 | 6 | −202.69002 | 0.037 | 0.0161 |
| VASP | r2scan+rvv10 | 600 | Cs4Li4Cl8 | 28.847 | 16 | −202.69033 | 0.059 | 0.0146 |
| VASP | r2scan+rvv10 (spin) | 500 | Cl6Cs2Cu4 | 25.867 | 13 | −143.85455 |  | 0.0961 |
| VASP | r2scan+rvv10 | 600 | Cl6Cs2Cu4 | 25.240 | 7 | −143.88825 | −0.115 | 0.0040 |
| VASP | r2scan+rvv10 | 600 | Cl6Cs2Cu4 | 25.240 | 38 | −143.89022 | −0.112 | 0.0042 |
| VASP | r2scan+rvv10 (spin) | 500 | Cs8Ag4Cl12 | 34.913 | 4 | −396.32224 |  | 0.0567 |
| VASP | r2scan+rvv10 | 600 | Cs8Ag4Cl12 | 33.674 | 3 | −396.47577 | 0.028 | 0.0084 |
| VASP | r2scan+rvv10 | 600 | Cs8Ag4Cl12 | 33.674 | 14 | −396.48430 | 0.060 | 0.0087 |
| VASP | r2scan+rvv10 (spin) | 500 | Ga5Ag15 | 17.008 | 6 | −336.49390 |  | 0.0865 |
| VASP | r2scan+rvv10 | 600 | Ga5Ag15 | 16.634 | 6 | −336.85897 | 0.125 | 0.0188 |
| VASP | r2scan+rvv10 (spin) | 500 | Ga5Ag15 | 16.634 | 15 | −336.46086 |  | 0.0576 |
| VASP | r2scan+rvv10 | 500 | Ga5Ag15 | 16.634 | 15 | −336.46093 |  | 0.0581 |
| VASP | r2scan+rvv10 | 600 | Ga5Ag15 | 16.634 | 26 | −336.75280 | 0.089 | 0.0738 |
| VASP | r2scan+rvv10 (spin) | 500 | Cs4Li8Cl12 | 26.116 | 5 | −258.73654 |  | 0.0319 |
| VASP | r2scan+rvv10 | 600 | Cs4Li8Cl12 | 25.252 | 5 | −258.84264 | −0.019 | 0.0079 |
| VASP | r2scan+rvv10 | 600 | Cs4Li8Cl12 | 25.252 | 12 | −258.84341 | −0.018 | 0.0076 |
